# The linear electro-optic effect: Ce3Tl2Zn2O9, polymorph S1

The nominal charges in Ce3Tl2Zn2O9 are Ce +4, Tl +1, Zn +2 and O -2.

The modes are from r²SCAN+rVV10, and the response to a field from r²SCAN, in our DFT code.

A field changes the inverse of ε∞ by r times the field, which is the linear electro-optic effect. In a field too fast for the crystal to change its shape, r has two parts. The electrons' is −4d/n⁴ along a principal axis, from the second-harmonic tensor d that was calculated with the piezoelectricity. In pm/V, with the light's pairs xx, yy, zz, yz, xz and xy as rows and the field along x, y and z as columns, it is:

```
-0.618   0.308   0.080
-0.472   0.595   0.246
 0.058  -0.129   0.306
-0.419   0.255  -0.111
 0.070  -0.429   0.063
 0.312  -0.471  -0.409
```

The ions' part comes from modes that both carry a dipole p and have a Raman tensor R. A field E moves the mode by p·E/ω², which changes ε∞ by 4πR/V times that. The dipoles and tensors are those calculated for the infrared and Raman spectra. Each mode gives the following to r₁₁, the largest entry of the whole, and to its own largest entry, in pm/V:

| cm⁻¹ | Symmetry | Size of p (e/√amu) | Size of R (Å²/√amu) | To r₁₁ | Its largest |
| --- | --- | --- | --- | --- | --- |
| 26.0 | A | 0.0531 | 0.652 | -0.1295 | 0.1642 |
| 29.6 | A | 0.0926 | 0.408 | 0.0001 | 0.1777 |
| 31.8 | A | 0.0376 | 0.500 | -0.0149 | 0.0557 |
| 34.5 | A | 0.0629 | 0.382 | -0.0404 | 0.0698 |
| 35.9 | A | 0.1198 | 1.024 | 0.0799 | 0.3102 |
| 38.3 | A | 0.1400 | 0.553 | 0.0068 | 0.1811 |
| 40.9 | A | 0.0603 | 1.072 | 0.0161 | 0.1239 |
| 42.0 | A | 0.1380 | 0.906 | -0.0494 | 0.1950 |
| 44.7 | A | 0.1033 | 0.574 | -0.0143 | 0.0734 |
| 45.2 | A | 0.0630 | 0.969 | 0.0394 | 0.1196 |
| 48.7 | A | 0.1651 | 0.618 | 0.0522 | 0.1231 |
| 50.5 | A | 0.1754 | 0.944 | -0.3224 | 0.3224 |
| 52.6 | A | 0.1764 | 1.367 | -0.0633 | 0.3378 |
| 56.2 | A | 0.1744 | 0.919 | -0.0617 | 0.1761 |
| 57.9 | A | 0.1337 | 1.151 | 0.0462 | 0.1714 |
| 60.2 | A | 0.1117 | 1.240 | -0.0107 | 0.1217 |
| 61.3 | A | 0.0647 | 1.645 | -0.0644 | 0.0897 |
| 62.9 | A | 0.2633 | 1.028 | -0.0119 | 0.3143 |
| 66.5 | A | 0.1100 | 0.948 | -0.0178 | 0.0856 |
| 67.0 | A | 0.2485 | 2.221 | -0.0513 | 0.4101 |
| 71.3 | A | 0.0881 | 0.953 | 0.0021 | 0.0598 |
| 73.1 | A | 0.1535 | 1.507 | 0.0011 | 0.1761 |
| 74.8 | A | 0.1244 | 2.040 | 0.0185 | 0.2175 |
| 76.6 | A | 0.2074 | 1.658 | 0.0536 | 0.1534 |
| 78.0 | A | 0.1881 | 1.542 | -0.0586 | 0.2131 |
| 79.6 | A | 0.0761 | 1.235 | 0.0181 | 0.0529 |
| 84.2 | A | 0.3346 | 0.681 | 0.0024 | 0.1084 |
| 84.9 | A | 0.0825 | 2.969 | -0.1436 | 0.1640 |
| 88.4 | A | 0.3619 | 1.020 | 0.0358 | 0.1535 |
| 92.3 | A | 0.2341 | 0.444 | 0.0154 | 0.0405 |
| 94.0 | A | 0.2308 | 0.921 | 0.0027 | 0.1079 |
| 97.8 | A | 0.2170 | 0.674 | -0.0591 | 0.0591 |
| 99.6 | A | 0.1831 | 1.798 | -0.0589 | 0.1574 |
| 100.5 | A | 0.0305 | 0.488 | -0.0004 | 0.0060 |
| 101.1 | A | 0.1530 | 1.797 | 0.0917 | 0.0917 |
| 102.7 | A | 0.1271 | 1.289 | 0.0474 | 0.0486 |
| 103.3 | A | 0.0806 | 0.428 | -0.0001 | 0.0193 |
| 104.1 | A | 0.0791 | 0.999 | -0.0175 | 0.0378 |
| 107.0 | A | 0.1399 | 0.679 | 0.0039 | 0.0336 |
| 107.6 | A | 0.1317 | 0.976 | -0.0018 | 0.0760 |
| 108.7 | A | 0.1424 | 0.476 | 0.0015 | 0.0203 |
| 108.7 | A | 0.0928 | 0.680 | 0.0024 | 0.0250 |
| 111.2 | A | 0.0882 | 1.137 | -0.0011 | 0.0445 |
| 111.8 | A | 0.0927 | 1.638 | 0.0283 | 0.0287 |
| 117.1 | A | 0.2359 | 0.758 | 0.0189 | 0.0396 |
| 117.3 | A | 0.0501 | 0.906 | 0.0068 | 0.0141 |
| 121.5 | A | 0.1351 | 0.623 | 0.0138 | 0.0173 |
| 122.1 | A | 0.2845 | 0.927 | 0.0264 | 0.1046 |
| 123.2 | A | 0.1989 | 1.321 | 0.0444 | 0.0703 |
| 124.6 | A | 0.1030 | 0.634 | 0.0020 | 0.0116 |
| 126.3 | A | 0.0838 | 1.185 | 0.0234 | 0.0237 |
| 127.7 | A | 0.2308 | 0.471 | 0.0015 | 0.0261 |
| 129.2 | A | 0.1985 | 0.709 | -0.0146 | 0.0353 |
| 131.1 | A | 0.2311 | 0.625 | 0.0094 | 0.0307 |
| 132.2 | A | 0.2553 | 0.551 | 0.0029 | 0.0203 |
| 134.2 | A | 0.1707 | 0.668 | 0.0019 | 0.0271 |
| 135.3 | A | 0.3990 | 0.667 | -0.0211 | 0.0537 |
| 139.2 | A | 0.0830 | 0.807 | 0.0000 | 0.0213 |
| 142.1 | A | 0.2347 | 1.419 | 0.0011 | 0.0739 |
| 143.2 | A | 0.4354 | 1.003 | -0.0448 | 0.0960 |
| 149.3 | A | 0.6020 | 1.189 | 0.0271 | 0.1265 |
| 151.1 | A | 0.1103 | 2.191 | -0.0411 | 0.0501 |
| 157.1 | A | 0.3126 | 1.582 | 0.0406 | 0.0930 |
| 160.7 | A | 0.4214 | 0.793 | 0.0163 | 0.0587 |
| 161.2 | A | 0.2911 | 1.501 | -0.0139 | 0.0914 |
| 166.4 | A | 0.2379 | 1.740 | 0.0034 | 0.0478 |
| 167.7 | A | 0.3002 | 2.023 | 0.0085 | 0.0781 |
| 170.0 | A | 0.3603 | 1.003 | -0.0432 | 0.0486 |
| 171.5 | A | 0.2511 | 0.937 | -0.0108 | 0.0352 |
| 180.0 | A | 0.3254 | 2.082 | -0.0005 | 0.0874 |
| 180.4 | A | 0.2153 | 1.860 | -0.0099 | 0.0780 |
| 184.3 | A | 0.3242 | 0.625 | -0.0011 | 0.0425 |
| 185.9 | A | 0.3088 | 1.347 | 0.0036 | 0.0451 |
| 189.0 | A | 0.5986 | 1.705 | -0.0366 | 0.1460 |
| 191.4 | A | 0.3450 | 1.339 | 0.0384 | 0.0506 |
| 193.4 | A | 0.1205 | 1.068 | 0.0009 | 0.0080 |
| 195.8 | A | 0.1498 | 1.448 | -0.0067 | 0.0265 |
| 197.0 | A | 0.3399 | 1.700 | -0.0330 | 0.0443 |
| 200.1 | A | 0.1664 | 1.648 | -0.0032 | 0.0407 |
| 201.3 | A | 0.1377 | 1.182 | -0.0035 | 0.0140 |
| 205.2 | A | 0.4295 | 2.224 | -0.0890 | 0.0890 |
| 208.9 | A | 0.2288 | 1.438 | 0.0110 | 0.0233 |
| 211.6 | A | 0.3683 | 1.434 | 0.0127 | 0.0365 |
| 213.3 | A | 0.5614 | 2.216 | 0.0220 | 0.0939 |
| 218.4 | A | 0.8381 | 1.808 | -0.0138 | 0.1557 |
| 221.9 | A | 0.6350 | 1.862 | 0.0366 | 0.0700 |
| 222.7 | A | 0.4181 | 2.048 | -0.0157 | 0.0713 |
| 224.5 | A | 0.5844 | 2.338 | -0.0085 | 0.1565 |
| 226.2 | A | 0.5122 | 0.845 | 0.0150 | 0.0324 |
| 227.8 | A | 0.4974 | 2.923 | -0.0070 | 0.0795 |
| 232.2 | A | 0.3797 | 0.944 | 0.0099 | 0.0242 |
| 234.3 | A | 0.7961 | 2.026 | 0.0402 | 0.1204 |
| 236.2 | A | 0.6843 | 2.227 | 0.0560 | 0.0979 |
| 239.2 | A | 1.0004 | 3.164 | -0.0734 | 0.1399 |
| 239.9 | A | 0.9455 | 3.057 | 0.0525 | 0.1991 |
| 240.9 | A | 0.7001 | 1.248 | -0.0059 | 0.0522 |
| 242.3 | A | 0.4106 | 2.036 | -0.0019 | 0.0758 |
| 246.3 | A | 0.9151 | 2.405 | 0.0268 | 0.1441 |
| 251.1 | A | 1.9042 | 2.324 | 0.0062 | 0.2775 |
| 251.8 | A | 1.1918 | 3.375 | -0.0923 | 0.2457 |
| 253.7 | A | 1.2624 | 2.105 | -0.0165 | 0.2064 |
| 257.0 | A | 0.4428 | 1.916 | 0.0049 | 0.0448 |
| 259.7 | A | 1.6800 | 3.712 | 0.3056 | 0.4160 |
| 261.0 | A | 1.9743 | 2.356 | -0.3714 | 0.3714 |
| 264.5 | A | 1.4749 | 5.323 | -0.0196 | 0.7223 |
| 268.4 | A | 1.2917 | 2.521 | -0.0144 | 0.1997 |
| 269.1 | A | 1.3443 | 3.254 | 0.0350 | 0.2324 |
| 271.1 | A | 0.9707 | 5.133 | -0.2383 | 0.2438 |
| 276.7 | A | 1.0002 | 2.568 | -0.1356 | 0.1487 |
| 279.5 | A | 1.4988 | 2.656 | -0.1426 | 0.1679 |
| 281.3 | A | 1.3298 | 3.164 | -0.0258 | 0.1830 |
| 287.9 | A | 1.0801 | 3.000 | -0.0520 | 0.1419 |
| 289.0 | A | 0.3293 | 1.529 | 0.0013 | 0.0281 |
| 293.2 | A | 0.3350 | 4.962 | -0.0299 | 0.0923 |
| 297.2 | A | 0.5896 | 2.340 | -0.0588 | 0.0588 |
| 301.8 | A | 0.1385 | 2.830 | 0.0015 | 0.0111 |
| 306.8 | A | 0.7420 | 4.406 | 0.0563 | 0.0800 |
| 310.3 | A | 1.5040 | 2.430 | 0.0082 | 0.1624 |
| 315.6 | A | 0.5203 | 3.454 | 0.0097 | 0.0687 |
| 328.9 | A | 1.1636 | 2.170 | 0.0036 | 0.1288 |
| 330.0 | A | 1.7691 | 2.870 | -0.0024 | 0.2442 |
| 333.6 | A | 0.8110 | 1.573 | -0.0028 | 0.0605 |
| 337.1 | A | 1.0829 | 3.245 | -0.0085 | 0.1162 |
| 338.3 | A | 0.9724 | 2.698 | -0.0528 | 0.1020 |
| 341.6 | A | 0.6274 | 2.053 | 0.0143 | 0.0379 |
| 345.2 | A | 0.5290 | 2.433 | 0.0158 | 0.0337 |
| 347.2 | A | 0.8837 | 2.249 | -0.0036 | 0.0461 |
| 348.2 | A | 0.8456 | 1.170 | -0.0061 | 0.0346 |
| 349.0 | A | 0.5629 | 5.393 | -0.0055 | 0.1090 |
| 351.9 | A | 0.8509 | 2.852 | -0.0172 | 0.0736 |
| 352.8 | A | 0.7945 | 3.397 | 0.0027 | 0.0592 |
| 357.9 | A | 0.6433 | 2.198 | 0.0467 | 0.0467 |
| 359.4 | A | 0.3281 | 3.935 | -0.0023 | 0.0414 |
| 365.1 | A | 0.7324 | 1.824 | 0.0032 | 0.0386 |
| 365.9 | A | 0.3370 | 3.714 | -0.0221 | 0.0509 |
| 368.6 | A | 0.5943 | 0.550 | -0.0001 | 0.0092 |
| 371.6 | A | 0.6224 | 3.752 | 0.0341 | 0.0488 |
| 371.7 | A | 0.6429 | 2.917 | -0.0010 | 0.0611 |
| 374.1 | A | 0.5799 | 5.244 | 0.0564 | 0.0677 |
| 384.6 | A | 0.3397 | 4.142 | 0.0118 | 0.0359 |
| 385.9 | A | 0.8030 | 5.895 | -0.0003 | 0.1276 |
| 392.3 | A | 0.8490 | 6.814 | 0.0140 | 0.1863 |
| 395.6 | A | 0.7336 | 7.751 | -0.0411 | 0.1339 |
| 403.8 | A | 0.6212 | 5.700 | -0.0153 | 0.0935 |
| 404.4 | A | 0.3638 | 4.141 | -0.0294 | 0.0386 |
| 408.5 | A | 0.3448 | 3.131 | 0.0006 | 0.0253 |
| 410.2 | A | 0.4955 | 8.803 | -0.0535 | 0.1009 |
| 417.7 | A | 0.5126 | 8.162 | 0.0096 | 0.1346 |
| 422.9 | A | 0.6652 | 3.339 | 0.0005 | 0.0499 |
| 426.0 | A | 0.3380 | 11.854 | -0.0059 | 0.0900 |
| 427.3 | A | 0.0860 | 10.765 | 0.0018 | 0.0143 |
| 431.1 | A | 0.4019 | 9.345 | 0.0650 | 0.0944 |
| 432.3 | A | 0.2650 | 8.679 | 0.0160 | 0.0590 |
| 434.7 | A | 0.3702 | 6.262 | 0.0017 | 0.0390 |
| 437.9 | A | 0.5643 | 4.488 | 0.0116 | 0.0634 |
| 440.6 | A | 0.1276 | 7.108 | 0.0133 | 0.0225 |
| 441.6 | A | 0.2234 | 3.326 | -0.0012 | 0.0169 |
| 445.1 | A | 0.4867 | 3.158 | -0.0019 | 0.0422 |
| 446.3 | A | 0.4990 | 3.546 | -0.0001 | 0.0250 |
| 447.4 | A | 0.4057 | 4.453 | 0.0049 | 0.0295 |
| 450.6 | A | 0.4979 | 5.654 | 0.0088 | 0.0694 |
| 458.6 | A | 0.1483 | 4.021 | -0.0005 | 0.0120 |
| 459.8 | A | 0.3055 | 3.905 | 0.0095 | 0.0296 |
| 471.9 | A | 0.4872 | 2.341 | 0.0103 | 0.0215 |
| 476.8 | A | 0.2448 | 3.999 | 0.0018 | 0.0295 |
| 480.2 | A | 0.2469 | 3.089 | -0.0074 | 0.0103 |
| 486.5 | A | 0.1584 | 2.415 | 0.0020 | 0.0048 |
| 499.5 | A | 0.3443 | 2.316 | 0.0023 | 0.0166 |
| 504.6 | A | 0.2637 | 22.054 | -0.0262 | 0.1059 |
| 511.3 | A | 0.2284 | 9.955 | -0.0029 | 0.0572 |
| 516.8 | A | 0.2833 | 5.220 | 0.0094 | 0.0211 |
| 522.6 | A | 0.2934 | 4.623 | 0.0023 | 0.0318 |
| 525.7 | A | 0.2598 | 2.934 | -0.0020 | 0.0098 |
| 528.8 | A | 0.5728 | 9.058 | -0.0266 | 0.0878 |
| 529.9 | A | 0.3889 | 1.790 | 0.0036 | 0.0078 |
| 533.5 | A | 0.0469 | 2.304 | 0.0000 | 0.0016 |
| 541.1 | A | 0.3086 | 1.662 | -0.0001 | 0.0080 |
| 544.9 | A | 0.1773 | 2.734 | 0.0000 | 0.0075 |
| 556.4 | A | 0.4970 | 3.521 | 0.0186 | 0.0243 |
| 564.1 | A | 0.0925 | 12.638 | 0.0090 | 0.0165 |
| 569.0 | A | 0.1043 | 6.181 | 0.0018 | 0.0141 |
| 571.4 | A | 0.0548 | 1.961 | 0.0003 | 0.0009 |
| 583.3 | A | 0.1015 | 12.262 | 0.0087 | 0.0167 |
| 595.0 | A | 0.2844 | 3.924 | -0.0072 | 0.0101 |
| 609.9 | A | 0.2753 | 2.714 | -0.0018 | 0.0076 |
| 613.0 | A | 0.3011 | 1.701 | -0.0020 | 0.0046 |
| 633.7 | A | 0.6204 | 9.851 | -0.0382 | 0.0571 |
| 643.9 | A | 0.3289 | 8.624 | 0.0129 | 0.0269 |
| 665.0 | A | 0.3483 | 10.016 | 0.0117 | 0.0369 |

Together with the electrons' part, the tensor at zero strain is:

```
-1.886   0.292  -0.138
-0.353  -0.324   0.952
-0.317  -1.330   1.047
-0.068  -0.193  -0.420
-0.097  -0.560   0.226
 0.678  -0.441   0.218
```

So r₁₁ is -0.618 from the electrons plus -1.269 from the ions, or -1.886 pm/V. The bound on d gives an error of 0.068, an error of 4.92 Å² in each atom's Raman slopes 1.160, the tests of the frequencies 0.001 and the error of ε∞ 0.047, which is 1.163 in quadrature. A slow field also strains the crystal, which adds a part that isn't included. The light's frequency is taken as zero.

The error bars are numerical, and rounded up. They leave out the functional's own error, which is usually the larger, and all effects of temperature.
